# Phonons of Cu2Sb in DFT: La2GaCu10Si5Sb6

Calculated with VASP (r²SCAN+rVV10) and phonopy.

## The displacements

| Run | Atom | Displacement (Å) | Energy above the undisplaced cell (meV) | Restoring force over displacement (eV/Å²) | Electronic steps |
| --- | --- | --- | --- | --- | --- |
| 1 | Cu 1 | 0.0074 0.0148 −0.0112 | 0.93 | 5.299 | 17 |
| 2 | Cu 21 | 0.0074 0.0148 −0.0112 | 0.31 | 4.167 | 18 |
| 3 | Sb 41 | 0.0074 0.0148 −0.0112 | 0.46 | 6.473 | 17 |
| 4 | Cu 1 | −0.0074 −0.0148 0.0112 | 0.92 | 5.318 | 17 |
| 5 | Cu 21 | −0.0074 −0.0148 0.0112 | 0.98 | 3.678 | 16 |
| 6 | Sb 41 | −0.0074 −0.0148 0.0112 | 2.03 | 7.221 | 17 |

## The run that the report quotes

```
DAV:  11    -0.927060856618E+03   -0.32379E-04   -0.97465E-04 23256   0.195E-01    0.832E-02
DAV:  12    -0.927060871109E+03   -0.14491E-04   -0.46737E-04 21968   0.154E-01    0.428E-02
DAV:  13    -0.927060867195E+03    0.39138E-05   -0.89873E-05 19344   0.463E-02    0.284E-02
DAV:  14    -0.927060866734E+03    0.46077E-06   -0.36787E-05 16112   0.613E-02    0.214E-02
DAV:  15    -0.927060872228E+03   -0.54940E-05   -0.22573E-05 15576   0.325E-02    0.196E-02
DAV:  16    -0.927060869443E+03    0.27852E-05   -0.10611E-05 10984   0.355E-02    0.105E-02
DAV:  17    -0.927060870744E+03   -0.13011E-05   -0.23587E-06  7760   0.287E-02
   1 F= -.92706087E+03 E0= -.92701439E+03  d E =-.929517E-01
```

```
  FREE ENERGIE OF THE ION-ELECTRON SYSTEM (eV)
  ---------------------------------------------------
  free  energy   TOTEN  =      -927.06087074 eV

  energy  without entropy=     -926.96791903  energy(sigma->0) =     -927.01439489
 POSITION                                       TOTAL-FORCE (eV/Angst)
 -----------------------------------------------------------------------------------
    -11.95497      7.96998     -0.00000        -0.000473      0.000094      0.000300
     -7.96998      7.96998     -0.00000        -0.000266     -0.000235      0.000103
     -3.98499      7.96998     -0.00000        -0.000389     -0.000975     -0.000307
     -7.96998     11.95497     -6.01666        -0.000124      0.000455      0.000325
     -7.96998      3.98499      0.00000        -0.024139      0.003349      0.021022
     -3.98499      7.96998     -6.01666        -0.000267     -0.002327      0.001359
     -0.00000      7.96998     -6.01666        -0.000294     -0.001608      0.000377
      0.00000      0.00000      0.00000        -0.000521     -0.000277      0.000843
     -3.98499      3.98499     -0.00000         0.004968      0.003062      0.002757
     -7.96998      7.96998     -6.01666         0.000192     -0.000372      0.000337
     -5.97748      5.97748     -6.01666        -0.000057      0.000068      0.000170
     -1.99249      5.97748     -6.01666        -0.001029     -0.001108      0.000862
     -5.97748      9.96248     -0.00000        -0.000373     -0.000603     -0.000241
     -9.96247     13.94746     -6.01666         0.000270     -0.000134      0.000841
     -9.96248      5.97749     -0.00000        -0.000114     -0.000458      0.000223
     -5.97748      9.96248     -6.01666        -0.001960     -0.000177      0.000432
     -1.99249      9.96247     -6.01666         0.001605     -0.034652      0.030451
     -1.99250      1.99250      0.00000         0.001183     -0.000213      0.000721
     -5.97748      5.97748      0.00000         0.001507     -0.004732     -0.005820
     -1.99249      5.97748      0.00000        -0.000497     -0.000370      0.000030
     -5.97748      3.98499     -4.41434         0.001156      0.002158     -0.004896
     -9.96247      7.96998      1.60233         0.000903     -0.000564     -0.035480
     -5.97748      7.96998      1.60233        -0.000585     -0.000123     -0.035424
     -9.96247     11.95497     -4.41434        -0.000363      0.000154     -0.035111
     -5.97749     11.95497     -4.41434         0.001228      0.000002     -0.035587
     -5.97748      7.96998     -4.41434        -0.000150      0.001142     -0.035337
     -1.99249      7.96998     -4.41434        -0.000938      0.000837     -0.035191
      1.99249      7.96998     -4.41434        -0.000009     -0.000216     -0.034982
     -5.97748      3.98499      1.60233         0.000159      0.000296     -0.033923
     -9.96247      7.96998     -4.41434         0.000199     -0.000555     -0.035091
     -3.98499      5.97748     -1.60233        -0.006429     -0.004875      0.035064
     -7.96998      9.96247     -7.61899        -0.001225      0.000004      0.035254
     -3.98499      9.96247     -7.61899        -0.013489     -0.012620      0.035272
     -3.98499      1.99249     -1.60233         0.007634     -0.005283      0.034973
     -0.00000      1.99250     -1.60233        -0.000090     -0.001057      0.035609
     -3.98499      9.96247     -1.60233        -0.000308     -0.001237      0.034692
    -11.95497      5.97748     -1.60233        -0.000316     -0.000957      0.034840
     -7.96998      5.97749     -1.60233         0.001155      0.000450      0.035276
    -11.95497      9.96247     -1.60233        -0.000294     -0.001213      0.035797
     -7.96998      9.96247     -1.60233        -0.000408     -0.001086      0.035251
     -5.98490      3.97016     -1.78120         0.042451      0.088966     -0.174760
     -1.99249      3.98499     -1.79239        -0.002564      0.002217     -0.071055
     -5.97748      7.96998     -7.80905        -0.000268      0.001211     -0.070675
     -1.99249      7.96998     -7.80905         0.000887     -0.010218     -0.069472
     -5.97749     11.95497     -1.79239         0.000833      0.000908     -0.070927
     -5.97748      7.96998     -1.79239        -0.000759     -0.009926     -0.070195
     -1.99249      7.96998     -1.79239         0.002819     -0.000095     -0.072573
     -5.97749     11.95497     -7.80905        -0.005620      0.002345     -0.070947
    -13.94747      7.96998     -1.79239        -0.000372      0.000877     -0.072416
     -9.96247      7.96998     -1.79239         0.001195      0.000405     -0.070845
     -3.98499      5.97748     -4.22428        -0.005171     -0.004823      0.075832
      0.00000      5.97748     -4.22428        -0.000512      0.000231      0.070679
    -11.95497     13.94746     -4.22428        -0.001407      0.000496      0.069033
    -11.95497      5.97748      1.79239         0.000048      0.001987      0.070261
     -7.96998      5.97749      1.79239        -0.000162      0.002360      0.072437
     -3.98499      9.96247     -4.22428        -0.002645     -0.003607      0.078138
     -3.98499      1.99249      1.79239         0.002445     -0.002413      0.076849
     -7.96998      5.97749     -4.22428         0.004025     -0.003382      0.074803
     -3.98499      5.97748      1.79239        -0.000289     -0.000799      0.070733
     -7.96998      9.96247     -4.22428        -0.001986     -0.000780      0.069309
 -----------------------------------------------------------------------------------
    total drift:                                0.000619      0.001115     -0.000079
```

## Frequencies at the wave vectors that the supercell holds, in THz

(−0.100, 0.300, 0.500): 1.37 1.86 1.93 2.39 2.53 2.82 3.03 3.15 3.52 3.82 4.44 4.65 5.05 5.16 5.18 5.53 5.54 6.32

(0.500, 0.500, 0.500): 1.78 1.78 2.84 2.84 2.91 2.91 3.14 3.14 4.10 4.10 4.23 4.23 5.20 5.20 5.74 5.74 5.97 5.97

(−0.400, 0.200, 0.000): 1.93 2.06 2.36 2.59 3.03 3.15 3.16 3.34 3.41 3.46 3.98 4.10 4.73 4.99 5.74 5.79 6.00 6.09

Further known sources of error: the electrons' incomplete convergence.
